# A search for spin spirals for S5: BeCr2Pt2F12

Its self-consistent runs, the preliminary ones and those for corrections included. Energies and band edges depend on the cutoff and k-points, and different programs and functionals share no zero. A gap that is reported also takes in k-points off these meshes
| Program | Functional | Cutoff (eV) | Cell | Å³/atom | k-points | Energy (eV) | Band edges on its mesh (eV) | Pressure (GPa) | Largest force (eV/Å) |
| --- | --- | --- | --- | --- | --- | --- | --- | --- | --- |
| Our DFT code | r2scan+rvv10 (spin) | 500 | Be2Pt4Cr4F24 | 12.212 | 26 | −83288.09193 | 5.8582 7.8235 | −0.346 | 0.0496 |
| Our DFT code | r2scan+rvv10 (spin) | 500 | Be1Pt2Cr2F12 | 12.212 | 64 | −41643.99948 | 5.8646 7.4873 | −0.204 | 0.0446 |
| Our DFT code | r2scan+rvv10 (spin) | 500 | Be2Pt4Cr4F24 | 12.212 | 20 | −83287.99873 | 5.8644 7.4890 | −0.205 | 0.0444 |
| Our DFT code | r2scan+rvv10 (spin) | 500 | Be2Pt4Cr4F24 | 12.212 | 20 | −83287.99889 | 5.8595 7.4890 | −0.205 | 0.0443 |
| Our DFT code | r2scan+rvv10 (spin) | 500 | Be2Pt4Cr4F24 | 12.212 | 26 | −83288.09184 | 5.8581 7.8257 | −0.346 | 0.0495 |
| Our DFT code | r2scan+rvv10 (spin) | 500 | Be2Pt4Cr4F24 | 12.212 | 18 | −83287.99865 | 5.8529 7.4960 | −0.205 | 0.0445 |
| Our DFT code | r2scan+rvv10 (spin) | 500 | Be2Pt4Cr4F24 | 12.212 | 26 | −83288.04573 | 5.8646 7.4873 | −0.275 | 0.0495 |
| Our DFT code | r2scan+rvv10 (spin) | 500 | Be2Pt4Cr4F24 | 12.212 | 18 | −83287.99895 | 5.8574 7.4813 | −0.205 | 0.0443 |
| Our DFT code | r2scan+rvv10 (spin) | 500 | Be2Pt4Cr4F24 | 12.212 | 17 | −83287.99904 | 5.8638 7.4540 | −0.204 | 0.0446 |
| Our DFT code | r2scan+rvv10 (spin) | 500 | Be2Pt4Cr4F24 | 12.212 | 26 | −83288.04546 | 5.8645 7.4874 | −0.275 | 0.0491 |
| Our DFT code | r2scan+rvv10 (spin) | 500 | Be2Pt4Cr4F24 | 12.212 | 26 | −83287.99968 | 5.8643 7.4490 | −0.204 | 0.0445 |
| Our DFT code | r2scan+rvv10 (spin) | 500 | Be1Pt2Cr2F12 | 12.212 | 40 | −41643.99986 | 5.8643 7.4341 | −0.204 | 0.0445 |
| Our DFT code | r2scan+rvv10 (spin) | 500 | Be2Pt4Cr4F24 | 12.212 | 20 | −83287.99975 | 5.8643 7.4342 | −0.204 | 0.0445 |
| Our DFT code | r2scan+rvv10 (spin) | 500 | Be2Pt4Cr4F24 | 12.212 | 18 | −83287.99974 | 5.8576 7.4342 | −0.204 | 0.0445 |
| Our DFT code | r2scan+rvv10 (spin) | 500 | Be2Pt4Cr4F24 | 12.212 | 17 | −83287.99969 | 5.8638 7.4342 | −0.204 | 0.0445 |
| Our DFT code | r2scan+rvv10 (spin) | 500 | Be2Pt4Cr4F24 | 12.212 | 26 | −83288.09188 | 5.8582 7.8258 | −0.345 | 0.0496 |
| Our DFT code | r2scan+rvv10 (spin) | 500 | Be2Pt4Cr4F24 | 12.212 | 26 | −83288.09196 | 5.8582 7.8235 | −0.346 | 0.0496 |
